# A search under pressure: CaTi2V4O15

DFT here is VASP in r²SCAN+rVV10.

S3 at 0.5 GPa, as DFT relaxed it:
P-1; a 5.016, b 7.198, c 15.093, α 82.8, β 89.8, γ 70.8
Ca 2i 0.274 0.261 0.494
Ti 2i 0.503 0.814 0.060
Ti 2i 0.004 0.314 0.061
V 2i 0.750 0.840 0.228
V 2i 0.793 0.142 0.350
V 2i 0.246 0.339 0.231
V 2i 0.289 0.651 0.350
O 2i 0.564 0.727 0.364
O 2i 0.487 0.386 0.329
O 2i 0.290 0.937 0.549
O 2i 0.517 0.238 0.811
O 2i 0.463 0.910 0.738
O 2i 0.675 0.908 0.950
O 2i 0.854 0.906 0.132
O 2i 0.249 0.751 0.000
O 2i 0.051 0.234 0.365
O 2i 0.009 0.897 0.315
O 2i 0.813 0.399 0.548
O 2i 0.021 0.734 0.811
O 2i 0.962 0.407 0.737
O 2i 0.177 0.409 0.951
O 2i 0.355 0.407 0.136
Ca has 6 O at 2.30–2.38 Å; Ti has 5 O at 1.77–2.01 Å, not counting any longer bonds; Ti–V contacts of 2.88–2.89 Å; Ti–Ti contacts of 3.03 Å.

VASP's OSZICAR for S3 at 0.5 GPa, and the stress from its OUTCAR, to which the script adds a correction for the finite basis (the Pulay stress):
       N       E                     dE             d eps       ncg     rms          rms(c)
DAV:   1    -0.510894997237E+03   -0.51089E+03   -0.11462E+01 18480   0.369E+01    0.105E+01
DAV:   2    -0.511248749950E+03   -0.35375E+00   -0.95720E+00 18464   0.496E+01    0.143E+01
DAV:   3    -0.508712563618E+03    0.25362E+01   -0.26445E+00 18800   0.337E+01    0.176E+00
DAV:   4    -0.508732053188E+03   -0.19490E-01   -0.61914E-01 19176   0.600E+00    0.118E+00
DAV:   5    -0.508725414938E+03    0.66383E-02   -0.80151E-02 18856   0.299E+00    0.679E-01
DAV:   6    -0.508724001009E+03    0.14139E-02   -0.19926E-02 18728   0.143E+00    0.453E-01
DAV:   7    -0.508723571581E+03    0.42943E-03   -0.10319E-02 18904   0.111E+00    0.167E-01
DAV:   8    -0.508723833991E+03   -0.26241E-03   -0.31265E-03 19016   0.433E-01    0.947E-02
DAV:   9    -0.508723857776E+03   -0.23785E-04   -0.63591E-04 17456   0.204E-01    0.519E-02
DAV:  10    -0.508723867515E+03   -0.97394E-05   -0.17572E-04 14136   0.107E-01    0.430E-02
DAV:  11    -0.508723865998E+03    0.15167E-05   -0.45482E-05 10392   0.710E-02
   1 F= -.50872387E+03 E0= -.50872387E+03  d E =-.266629E-36
  in kB      -4.05302    -4.09761    -4.46976    -0.02551    -0.15494     0.37477
  external pressure =       -4.21 kB  Pullay stress =        0.00 kB

S4 at 0.5 GPa, as DFT relaxed it:
C2/m; a 9.335, b 3.648, c 15.509, α 90.0, β 104.6, γ 90.0
Ca 2a 0.000 0.000 0.000
Ti 4i 0.811 0.500 0.440
V 4i 0.090 0.000 0.272
V 4i 0.855 0.500 0.151
O 4i 0.672 0.500 0.136
O 4i 0.893 0.000 0.180
O 4i 0.115 0.500 0.950
O 4i 0.218 0.500 0.689
O 4i 0.947 0.500 0.761
O 4i 0.233 0.000 0.549
O 4i 0.052 0.000 0.367
O 2d 0.000 0.500 0.500
Ca has 6 O at 2.31–2.35 Å; Ti has 5 O at 1.78–2.01 Å, not counting any longer bonds; Ti–V contacts of 2.89 Å; Ti–Ti contacts of 3.03 Å.

VASP's OSZICAR for S4 at 0.5 GPa, and the stress from its OUTCAR, to which the script adds a correction for the finite basis (the Pulay stress):
       N       E                     dE             d eps       ncg     rms          rms(c)
DAV:   1    -0.255240437102E+03   -0.25524E+03   -0.54010E+00 15256   0.354E+01    0.685E+00
DAV:   2    -0.255372770727E+03   -0.13233E+00   -0.35229E+00 15256   0.444E+01    0.904E+00
DAV:   3    -0.254360785518E+03    0.10120E+01   -0.97104E-01 15320   0.288E+01    0.130E+00
DAV:   4    -0.254362252482E+03   -0.14670E-02   -0.21887E-01 16040   0.437E+00    0.753E-01
DAV:   5    -0.254363611277E+03   -0.13588E-02   -0.30438E-02 15616   0.245E+00    0.515E-01
DAV:   6    -0.254362530756E+03    0.10805E-02   -0.65613E-03 15328   0.161E+00    0.296E-01
DAV:   7    -0.254362361154E+03    0.16960E-03   -0.23450E-03 15696   0.703E-01    0.979E-02
DAV:   8    -0.254362363797E+03   -0.26436E-05   -0.72880E-04 15416   0.318E-01    0.324E-02
DAV:   9    -0.254362370531E+03   -0.67334E-05   -0.13430E-04 13760   0.120E-01    0.154E-02
DAV:  10    -0.254362368626E+03    0.19044E-05   -0.15232E-05  8456   0.578E-02
   1 F= -.25436237E+03 E0= -.25436237E+03  d E =-.379591E-45
  in kB      -4.57735    -5.08743    -5.25284     0.00000    -0.00000     0.37595
  external pressure =       -4.97 kB  Pullay stress =        0.00 kB

S1 at 0.5 GPa, as DFT relaxed it:
C2/m; a 14.896, b 3.625, c 20.710, α 90.0, β 98.6, γ 90.0
Ca 4i 0.711 0.500 0.612
Ti 4i 0.719 0.500 0.877
Ti 4i 0.518 0.500 0.864
V 4i 0.896 0.000 0.558
V 4i 0.887 0.500 0.771
V 4i 0.843 0.000 0.975
V 4i 0.524 0.000 0.654
O 4i 0.745 0.000 0.900
O 4i 0.933 0.000 0.942
O 4i 0.805 0.500 0.971
O 4i 0.635 0.000 0.649
O 4i 0.920 0.000 0.786
O 4i 0.788 0.000 0.571
O 4i 0.926 0.500 0.577
O 4i 0.616 0.500 0.821
O 4i 0.998 0.000 0.633
O 4i 0.620 0.500 0.941
O 4i 0.603 0.500 0.520
O 4i 0.510 0.000 0.730
O 4i 0.803 0.500 0.818
O 4i 0.830 0.500 0.698
O 4i 0.989 0.500 0.861
Ca has 6 O at 2.30–2.36 Å; Ti–Ti contacts of 2.97 Å.

VASP's OSZICAR for S1 at 0.5 GPa, and the stress from its OUTCAR, to which the script adds a correction for the finite basis (the Pulay stress):
       N       E                     dE             d eps       ncg     rms          rms(c)
DAV:   1    -0.510335208095E+03   -0.51034E+03   -0.10992E+01  9220   0.335E+01    0.947E+00
DAV:   2    -0.510539407849E+03   -0.20420E+00   -0.73203E+00  9236   0.439E+01    0.120E+01
DAV:   3    -0.508639384311E+03    0.19000E+01   -0.19380E+00  9260   0.286E+01    0.158E+00
DAV:   4    -0.508669925868E+03   -0.30542E-01   -0.43521E-01  9508   0.493E+00    0.987E-01
DAV:   5    -0.508671460182E+03   -0.15343E-02   -0.54232E-02  9444   0.251E+00    0.687E-01
DAV:   6    -0.508669506165E+03    0.19540E-02   -0.15301E-02  9436   0.150E+00    0.411E-01
DAV:   7    -0.508669243250E+03    0.26292E-03   -0.56072E-03  9404   0.743E-01    0.152E-01
DAV:   8    -0.508669324374E+03   -0.81124E-04   -0.18068E-03  9332   0.351E-01    0.764E-02
DAV:   9    -0.508669343615E+03   -0.19241E-04   -0.49288E-04  8196   0.205E-01    0.438E-02
DAV:  10    -0.508669341821E+03    0.17945E-05   -0.12409E-04  6692   0.108E-01
   1 F= -.50866934E+03 E0= -.50866934E+03  d E =-.356584E-13
  in kB      -2.96138    -3.40938    -2.59541     0.00000    -0.00000     0.06806
  external pressure =       -2.99 kB  Pullay stress =        0.00 kB

S12 at 0.5 GPa, as DFT relaxed it:
C2; a 15.117, b 5.324, c 9.035, α 90.0, β 121.8, γ 90.0
Ca 2b 0.000 0.387 0.500
Ti 4c 0.073 0.508 0.897
V 4c 0.087 0.973 0.363
V 4c 0.280 0.518 0.836
O 4c 0.350 0.309 0.997
O 4c 0.877 0.051 0.440
O 4c 0.304 0.476 0.666
O 4c 0.680 0.806 0.077
O 2a 0.000 0.538 0.000
O 4c 0.152 0.489 0.765
O 4c 0.002 0.199 0.762
O 4c 0.030 0.679 0.323
Ca has 8 O at 2.35–2.55 Å; Ti has 6 O at 1.79–2.09 Å; V has 4 O at 1.62–1.80 Å.

VASP's OSZICAR for S12 at 0.5 GPa, and the stress from its OUTCAR, to which the script adds a correction for the finite basis (the Pulay stress):
       N       E                     dE             d eps       ncg     rms          rms(c)
DAV:   1    -0.255003585789E+03   -0.25500E+03   -0.47707E+00  9936   0.319E+01    0.557E+00
DAV:   2    -0.254976752859E+03    0.26833E-01   -0.23168E+00  9568   0.355E+01    0.614E+00
DAV:   3    -0.254443870518E+03    0.53288E+00   -0.61644E-01  9800   0.215E+01    0.113E+00
DAV:   4    -0.254448049362E+03   -0.41788E-02   -0.11753E-01 10344   0.302E+00    0.652E-01
DAV:   5    -0.254448932901E+03   -0.88354E-03   -0.16659E-02 10296   0.113E+00    0.334E-01
DAV:   6    -0.254449344236E+03   -0.41134E-03   -0.35798E-03  9856   0.681E-01    0.110E-01
DAV:   7    -0.254449386517E+03   -0.42281E-04   -0.85268E-04 10112   0.387E-01    0.592E-02
DAV:   8    -0.254449380172E+03    0.63448E-05   -0.20845E-04  9496   0.212E-01    0.308E-02
DAV:   9    -0.254449377793E+03    0.23792E-05   -0.52337E-05  7464   0.815E-02
   1 F= -.25444938E+03 E0= -.25444938E+03  d E =-.389494E-50
  in kB      -3.54135    -3.56874    -3.48113     0.00000     0.00000     0.13614
  external pressure =       -3.53 kB  Pullay stress =        0.00 kB

V2O5 at 0.5 GPa, as DFT relaxed it:
Pmmn (origin choice 1); a 3.534, b 11.568, c 4.185, α 90.0, β 90.0, γ 90.0
V 4e 0.500 0.148 0.389
O 2b 0.500 0.000 0.495
O 4e 0.500 0.147 0.012
O 4e 0.000 0.181 0.497

VASP's OSZICAR for V2O5 at 0.5 GPa, and the stress from its OUTCAR, to which the script adds a correction for the finite basis (the Pulay stress):
       N       E                     dE             d eps       ncg     rms          rms(c)
DAV:   1    -0.158517169218E+03   -0.15852E+03   -0.47216E+00  8796   0.615E+01    0.121E+01
DAV:   2    -0.159312289900E+03   -0.79512E+00   -0.83398E+00  9080   0.872E+01    0.178E+01
DAV:   3    -0.155974337374E+03    0.33380E+01   -0.23338E+00  8976   0.636E+01    0.188E+00
DAV:   4    -0.155948752917E+03    0.25584E-01   -0.52393E-01  8904   0.571E+00    0.164E+00
DAV:   5    -0.155909479636E+03    0.39273E-01   -0.35940E-02  9352   0.475E+00    0.449E-01
DAV:   6    -0.155915940334E+03   -0.64607E-02   -0.26028E-02  9384   0.332E+00    0.767E-01
DAV:   7    -0.155910106261E+03    0.58341E-02   -0.51679E-03  9128   0.216E+00    0.285E-01
DAV:   8    -0.155910155194E+03   -0.48933E-04   -0.90631E-04  9160   0.291E-01    0.201E-01
DAV:   9    -0.155909879544E+03    0.27565E-03   -0.26345E-04  9104   0.324E-01    0.118E-01
DAV:  10    -0.155909838021E+03    0.41523E-04   -0.53499E-05  8008   0.737E-02    0.957E-02
DAV:  11    -0.155909757824E+03    0.80197E-04   -0.10143E-04  8600   0.197E-01    0.335E-02
DAV:  12    -0.155909747981E+03    0.98431E-05   -0.12130E-05  4704   0.541E-02    0.206E-02
DAV:  13    -0.155909746015E+03    0.19662E-05   -0.23430E-05  5968   0.402E-02
   1 F= -.15590975E+03 E0= -.15590975E+03  d E =-.119584E-31
  in kB      -5.03217    -4.30165    -4.27129     0.00000     0.00000     0.00000
  external pressure =       -4.54 kB  Pullay stress =        0.00 kB

CaV2O6 at 0.5 GPa, as DFT relaxed it:
P-1; a 4.963, b 7.031, c 7.083, α 90.7, β 109.7, γ 110.4
Ca 2i 0.753 0.999 0.749
V 2i 0.109 0.635 0.842
V 2i 0.608 0.634 0.342
O 2i 0.877 0.134 0.083
O 2i 0.598 0.310 0.239
O 2i 0.272 0.562 0.097
O 2i 0.379 0.134 0.587
O 2i 0.096 0.312 0.737
O 2i 0.770 0.565 0.598
Ca has 6 O at 2.29–2.34 Å.

VASP's OSZICAR for CaV2O6 at 0.5 GPa, and the stress from its OUTCAR, to which the script adds a correction for the finite basis (the Pulay stress):
       N       E                     dE             d eps       ncg     rms          rms(c)
DAV:   1    -0.210831456492E+03   -0.21083E+03   -0.73851E+00 18480   0.609E+01    0.128E+01
DAV:   2    -0.210563695442E+03    0.26776E+00   -0.10509E+01 18664   0.843E+01    0.170E+01
DAV:   3    -0.207320029200E+03    0.32437E+01   -0.30111E+00 18216   0.624E+01    0.257E+00
DAV:   4    -0.207282173698E+03    0.37856E-01   -0.71091E-01 19600   0.805E+00    0.123E+00
DAV:   5    -0.207265321946E+03    0.16852E-01   -0.49741E-02 18840   0.319E+00    0.391E-01
DAV:   6    -0.207266620534E+03   -0.12986E-02   -0.11931E-02 18696   0.169E+00    0.349E-01
DAV:   7    -0.207266262279E+03    0.35825E-03   -0.24634E-03 18608   0.104E+00    0.265E-01
DAV:   8    -0.207265733329E+03    0.52895E-03   -0.79331E-04 18480   0.733E-01    0.122E-01
DAV:   9    -0.207265799333E+03   -0.66004E-04   -0.30356E-04 18656   0.223E-01    0.527E-02
DAV:  10    -0.207265751710E+03    0.47623E-04   -0.55740E-05 15264   0.209E-01    0.123E-02
DAV:  11    -0.207265752649E+03   -0.93824E-06   -0.83573E-06  8616   0.513E-02
   1 F= -.20726575E+03 E0= -.20726575E+03  d E =-.105437E-47
  in kB      -3.06841    -3.36533    -3.29596     0.11741     0.00384    -0.05355
  external pressure =       -3.24 kB  Pullay stress =        0.00 kB

TiO2 at 0.5 GPa, as DFT relaxed it:
Pbcn; a 4.532, b 5.492, c 4.882, α 90.0, β 90.0, γ 90.0
Ti 4c 0.500 0.176 0.750
O 8d 0.729 0.117 0.081
Ti has 6 O at 1.87–2.09 Å.

VASP's OSZICAR for TiO2 at 0.5 GPa, and the stress from its OUTCAR, to which the script adds a correction for the finite basis (the Pulay stress):
       N       E                     dE             d eps       ncg     rms          rms(c)
DAV:   1    -0.146917054766E+03   -0.14692E+03   -0.22054E+00  7728   0.206E+01    0.456E+00
DAV:   2    -0.146551939929E+03    0.36511E+00   -0.84484E-01  8128   0.182E+01    0.259E+00
DAV:   3    -0.146454008788E+03    0.97931E-01   -0.11800E-01  8208   0.645E+00    0.507E-01
DAV:   4    -0.146453609294E+03    0.39949E-03   -0.19056E-02  7936   0.108E+00    0.120E-01
DAV:   5    -0.146453322079E+03    0.28722E-03   -0.12819E-03  7792   0.392E-01    0.685E-02
DAV:   6    -0.146453348555E+03   -0.26476E-04   -0.93274E-05  7776   0.685E-02    0.160E-02
DAV:   7    -0.146453341521E+03    0.70341E-05   -0.13809E-05  4784   0.420E-02    0.616E-03
DAV:   8    -0.146453339671E+03    0.18496E-05   -0.15418E-06  3456   0.245E-02
   1 F= -.14645334E+03 E0= -.14645334E+03  d E =-.115793E-50
  in kB      -6.92951    -6.71301    -7.04302     0.00000     0.00000     0.00000
  external pressure =       -6.90 kB  Pullay stress =        0.00 kB
